# Local structure and the atoms' vibrations: Ba4SnW3O14, polymorph S3

The nominal charges in Ba4SnW3O14 are Ba +2, Sn +2, W +6 and O -2.

Local structure and the atoms' vibrations of polymorph S3: near contacts, from the learned potential's harmonic phonons
| Pair | Contacts in the primitive cell | Mean length (Å) | Static variance (Å²) | Thermal σ² at 20 K (Å²) | At 300 K | Range of lengths (Å) | Range of σ² at 300 K |
| --- | --- | --- | --- | --- | --- | --- | --- |
| Sn–O from 2.06 Å | 6 | 2.084 | 0.0002 | 0.0026 | 0.0042 | 2.065 to 2.110 | 0.0039 to 0.0056 |
| Sn–O from 2.69 Å | 2 | 2.733 | 0.0022 | 0.0043 | 0.0158 | 2.687 to 2.780 | 0.0153 to 0.0163 |
| Ba–O | 90 | 2.922 | 0.0434 | 0.0056 | 0.0176 | 2.598 to 3.436 | 0.0069 to 0.0369 |
| W–O | 32 | 1.899 | 0.0122 | 0.0018 | 0.0026 | 1.801 to 2.105 | 0.0016 to 0.0050 |

The atoms' vibrations in S3, where β is the reduced partition function ratio for a nominal isotope one unit heavier than the element's mean mass
| Element | Kinetic energy at 300 K (meV) | Mean force constant (N/m) | 1000 ln β per mass unit at 300 K | At 600 K |
| --- | --- | --- | --- | --- |
| O | 54.19 | 227 | 35.07 | 9.74 |
| Sn | 41.02 | 220 | 0.72 | 0.19 |
| Ba | 39.70 | 103 | 0.26 | 0.07 |
| W | 43.53 | 779 | 0.99 | 0.27 |

Limits and warnings
The motion is harmonic, so the peaks are symmetric. These values have no error bar of their own.
With the force constants interpolated between the supercell's own wave vectors, S3 has imaginary modes down to 0.60i THz, which are left out of any sum that meets them. At q = (−1/6, 0, 1/6) in the conventional cell's reciprocal axes, interpolation gives 0.60i THz, and a supercell that holds that wave vector gives 0.41 THz. So that mode is an artefact of the interpolation. False softness tends to overstate the atoms' thermal motion, and makes other values that hang on the lowest modes less sure.
For Ba in S3 44% of the rms force isn't harmonic at 600 K, so that element's motion is rough from there.
No separate long-range electric term is added to the phonons, so the splitting of longitudinal from transverse optical modes is missing at Γ and rough near it.

Wall time and hardware
The phonons, the pair distributions and the neutron spectra together, in the learned potential, for S3 (44 atoms in the cell): 108 s on one H100 and 20 CPU cores, both shared with up to five other calculations.
